# Excerpts of the magnetic runs: Pd2SCl6 (part 2 of 2)

These runs are our DFT code's, and start from VASP's structure. Unless another functional is named they are based on r²SCAN, with a Hubbard U where the polymorph has one.

The nominal charges in Pd2SCl6 are Pd +4, S -2 and Cl -1.

Our DFT code, U-ramping in r²SCAN+U, polymorph S38 (some columns)
ramp step   1: up U = 0.0000 eV  F+E_penalty+E_count = -85532.16265586 eV  (n_scf = 23, accepted)
ramp step   2: up U = 0.2500 eV  F+E_penalty+E_count = -85531.52361173 eV  (n_scf = 10, accepted)
ramp step   3: up U = 0.5000 eV  F+E_penalty+E_count = -85530.88793666 eV  (n_scf = 10, accepted)
ramp step   4: up U = 1.0000 eV  F+E_penalty+E_count = -85529.62625574 eV  (n_scf = 11, accepted)
ramp step   5: up U = 1.5000 eV  F+E_penalty+E_count = -85528.37678613 eV  (n_scf = 11, accepted)
ramp step   6: up U = 2.2500 eV  F+E_penalty+E_count = -85526.52384177 eV  (n_scf = 11, accepted)
ramp step   7: up U = 3.0000 eV  F+E_penalty+E_count = -85524.69439522 eV  (n_scf = 11, accepted)
ramp step   8: up U = 3.7500 eV  F+E_penalty+E_count = -85522.88643251 eV  (n_scf = 11, accepted)
ramp step   9: up U = 4.2900 eV  F+E_penalty+E_count = -85521.59700086 eV  (n_scf = 11, accepted)

The routes to the ground state at that U, polymorph S38. Each is named for its start, which the run is free to leave. The fillings tried have the nominal charge's count of electrons, or one within an electron of it. Where none of them beat the state that the search began with, an element's lowest filling is that state's
route                          E (eV)        gap (eV)  moments (μB)
lowest of all                  -85521.597    1.58      Pd -0.00,+0.00,+0.00,+0.00,-0.00,+0.00,+0.00,-0.00
each element's lowest filling  -85521.59699  1.575     Pd +0.00,-0.00,+0.00,+0.00,+0.00,+0.00,-0.00,+0.00
Our code's search              -85521.597    1.58      Pd +0.00,+0.00,+0.00,+0.00,+0.00,+0.00,+0.00,+0.00
U-ramping                      -85521.597    1.58      Pd -0.00,+0.00,+0.00,+0.00,-0.00,+0.00,+0.00,-0.00

Unlike fillings after relaxation of the cell and atoms in r²SCAN+U+D4, polymorph S38
state      atoms  volume (Å³ an atom)  space group  E (eV)        gap (eV)  moments (μB)
filling 1  36     25.655               P1           -85525.15453  1.732     Pd +0.00,+0.00,+0.00,+0.00,+0.00,+0.00,+0.00,+0.00
filling 2  36     25.444               P1           -85524.58926  0.79      Pd -0.01,+0.00,+0.00,+1.31,+0.00,+0.00,+0.00,+0.00

The same in HSE06+D4, polymorph S38
state      E (eV)        gap (eV)  moments (μB)
filling 1  -85359.15623  2.586     Pd +0.00,+0.00,+0.00,+0.00,+0.00,+0.00,+0.00,+0.00
filling 2  -85358.3042   1.364     Pd -0.00,+0.01,+0.00,+1.29,+0.00,+0.00,+0.00,+0.00

The lowest order after its own relaxation in r²SCAN+U+D4, polymorph S38
state         atoms  volume (Å³ an atom)  space group  E (eV)        gap (eV)  moments (μB)
lowest order  36     25.655               P1           -85525.15453  1.732     Pd +0.00,+0.00,+0.00,+0.00,+0.00,+0.00,+0.00,+0.00

Our DFT code, high-frequency dielectric tensor by linear response in HSE06, polymorph S38, and the hybrid's share of exact exchange
  3.995    0.273   -0.044
  0.273    3.601   -0.463
 -0.044   -0.463    3.617
3 / trace = 3 / 11.212 = 0.268
Our DFT code warned that the k-mesh looks too coarse for this response.

On the structure relaxed in r2SCAN+EpsX+D4, polymorph S38 (36 atoms, P-1, 25.632 Å³ an atom). The gaps are between the points of a coarse k-mesh, and so are upper limits
method and order              E (eV)        gap (eV)  net moment (μB)  moments (μB)
r2SCAN+EpsX+D4, lowest order  -85522.34986  3.768     0.0              Pd +0.00,+0.00,+0.00,+0.00,+0.00,+0.00,+0.00,+0.00
HSE06+D4, lowest order        -85359.26189  2.668     0.0              Pd +0.00,+0.00,+0.00,+0.00,+0.00,+0.00,+0.00,+0.00

Starting structure, polymorph S4, as r²SCAN+rVV10 relaxed it
atoms  volume (Å³ an atom)
18     24.748

Our DFT code, linear response in r²SCAN+U, polymorph S4, in a first state, with U in = Pd 4.0 eV, cell repeated 1×1×1
Crystal: 18 atoms, lattice volume = 445.468 Å³
Pd (atom 14 and its equivalents): n₀ = 8.9505, χ₀ = -0.1528 eV⁻¹, χ = -0.0951 eV⁻¹, U = 3.970 eV
Pd (atom 15 and its equivalents): n₀ = 9.0380, χ₀ = -0.1680 eV⁻¹, χ = -0.0944 eV⁻¹, U = 4.645 eV
Pd (atom 17 and its equivalents): n₀ = 8.9743, χ₀ = -0.1511 eV⁻¹, χ = -0.0942 eV⁻¹, U = 3.996 eV

Our DFT code, linear response in r²SCAN+U, polymorph S4, in the lowest state of the search below, with U in = Pd 4.31 eV, cell repeated 1×1×1
Crystal: 18 atoms, lattice volume = 445.468 Å³
Pd (atom 14 and its equivalents): n₀ = 8.9519, χ₀ = -0.1522 eV⁻¹, χ = -0.0948 eV⁻¹, U = 3.982 eV
Pd (atom 15 and its equivalents): n₀ = 9.0428, χ₀ = -0.1664 eV⁻¹, χ = -0.0938 eV⁻¹, U = 4.653 eV
Pd (atom 17 and its equivalents): n₀ = 8.9759, χ₀ = -0.1506 eV⁻¹, χ = -0.0939 eV⁻¹, U = 4.009 eV

U by element, polymorph S4. The U used comes from the state before the last search, as the mean over that element's sites, and the last column is how far it moves when recalculated in that search's lowest state
element  U used (eV)  from             change (eV)
Pd       4.31         linear response  0.01

Occupation-matrix control in r²SCAN+U, polymorph S4, Pd with 6 electrons: 9 of 9 starts converged (the shell has 5 high-spin fillings), and the lowest 9 are listed
start                         above lowest (eV an ion)  gap (eV)  moments (μB)
↑ z2 xz yz x2-y2 xy, ↓ xy     0.0000                    1.93      Pd |m| 0.00 to 0.00
↑ z2 xz yz x2-y2 xy, ↓ z2     0.0000                    1.93      Pd |m| 0.00 to 0.00
↑ z2 xz yz xy, ↓ xz yz        0.0000                    1.93      Pd |m| 0.00 to 0.00
↑ z2 xz yz xy, ↓ yz xy        0.0000                    1.93      Pd |m| 0.00 to 0.00
↑ xz yz xy, ↓ xz yz xy        0.0000                    1.93      Pd |m| 0.00 to 0.00
↑ z2 xz yz, ↓ z2 xz yz        0.0000                    1.93      Pd |m| 0.00 to 0.00
↑ z2 xz yz x2-y2 xy, ↓ yz     0.2711                    0.45      Pd |m| 0.00 to 1.26
↑ z2 xz yz x2-y2 xy, ↓ xz     0.2711                    0.45      Pd |m| 0.00 to 1.26
↑ z2 xz yz x2-y2 xy, ↓ x2-y2  0.2711                    0.45      Pd |m| 0.00 to 1.26

Our DFT code, U-ramping in r²SCAN+U, polymorph S4 (some columns)
ramp step   1: up U = 0.0000 eV  F+E_penalty+E_count = -42766.16090941 eV  (n_scf = 22, accepted)
ramp step   2: up U = 0.2500 eV  F+E_penalty+E_count = -42765.83943303 eV  (n_scf = 10, accepted)
ramp step   3: up U = 0.5000 eV  F+E_penalty+E_count = -42765.51975418 eV  (n_scf = 10, accepted)
ramp step   4: up U = 1.0000 eV  F+E_penalty+E_count = -42764.88552815 eV  (n_scf = 11, accepted)
ramp step   5: up U = 1.5000 eV  F+E_penalty+E_count = -42764.25774596 eV  (n_scf = 11, accepted)
ramp step   6: up U = 2.2500 eV  F+E_penalty+E_count = -42763.32721750 eV  (n_scf = 11, accepted)
ramp step   7: up U = 3.0000 eV  F+E_penalty+E_count = -42762.40893341 eV  (n_scf = 11, accepted)
ramp step   8: up U = 3.7500 eV  F+E_penalty+E_count = -42761.50178456 eV  (n_scf = 11, accepted)
ramp step   9: up U = 4.3100 eV  F+E_penalty+E_count = -42760.83112994 eV  (n_scf = 10, accepted)

The routes to the ground state at that U, polymorph S4. Each is named for its start, which the run is free to leave. The fillings tried have the nominal charge's count of electrons, or one within an electron of it. Where none of them beat the state that the search began with, an element's lowest filling is that state's
route                          E (eV)        gap (eV)  moments (μB)
lowest of all                  -42760.83113  1.932     Pd -0.00,-0.00,-0.00,-0.00
each element's lowest filling  -42760.83113  1.932     Pd +0.00,+0.00,+0.00,+0.00
Our code's search              -42760.83113  1.932     Pd +0.00,+0.00,+0.00,+0.00
U-ramping                      -42760.83113  1.932     Pd -0.00,-0.00,-0.00,-0.00

Unlike fillings after relaxation of the cell and atoms in r²SCAN+U+D4, polymorph S4
state      atoms  volume (Å³ an atom)  space group  E (eV)        gap (eV)  moments (μB)
filling 1  18     25.263               P-1          -42762.61804  1.967     Pd +0.00,+0.00,+0.00,+0.00
filling 2  18     24.346               P-1          -42762.30389  1.337     Pd +1.30,+0.01,+0.01,-0.00

The same in HSE06+D4, polymorph S4
state      E (eV)        gap (eV)  moments (μB)
filling 1  -42679.64533  2.566     Pd +0.00,+0.00,+0.00,+0.00
filling 2  -42679.01747  1.657     Pd +1.29,+0.01,+0.01,+0.01

The lowest order after its own relaxation in r²SCAN+U+D4, polymorph S4
state         atoms  volume (Å³ an atom)  space group  E (eV)        gap (eV)  moments (μB)
lowest order  18     25.263               P-1          -42762.61617  1.98      Pd +0.00,+0.00,+0.00,+0.00

Our DFT code, high-frequency dielectric tensor by linear response in HSE06, polymorph S4, and the hybrid's share of exact exchange
  3.952    0.003    0.012
  0.003    3.131    0.063
  0.012    0.063    4.361
3 / trace = 3 / 11.444 = 0.262
Our DFT code warned that the k-mesh looks too coarse for this response.

On the structure relaxed in r2SCAN+EpsX+D4, polymorph S4 (18 atoms, P-1, 25.342 Å³ an atom). The gaps are between the points of a coarse k-mesh, and so are upper limits
method and order              E (eV)        gap (eV)  net moment (μB)  moments (μB)
r2SCAN+EpsX+D4, lowest order  -42761.38448  3.719     0.0              Pd +0.00,+0.00,+0.00,+0.00
HSE06+D4, lowest order        -42679.69696  2.662     0.0              Pd +0.00,+0.00,+0.00,+0.00

Starting structure, polymorph S5, as r²SCAN+rVV10 relaxed it
atoms  volume (Å³ an atom)
36     24.535

Our DFT code, linear response in r²SCAN+U, polymorph S5, in a first state, with U in = Pd 4.0 eV, cell repeated 1×1×1
Crystal: 36 atoms, lattice volume = 883.268 Å³
Pd (atom 28 and its equivalents): n₀ = 8.9623, χ₀ = -0.1497 eV⁻¹, χ = -0.0943 eV⁻¹, U = 3.929 eV
Pd (atom 29 and its equivalents): n₀ = 9.0391, χ₀ = -0.1719 eV⁻¹, χ = -0.0954 eV⁻¹, U = 4.665 eV
Pd (atom 30 and its equivalents): n₀ = 9.0344, χ₀ = -0.1710 eV⁻¹, χ = -0.0956 eV⁻¹, U = 4.609 eV
Pd (atom 31 and its equivalents): n₀ = 8.9654, χ₀ = -0.1510 eV⁻¹, χ = -0.0945 eV⁻¹, U = 3.963 eV

U by element, polymorph S5. The U used comes from the state before the last search, as the mean over that element's sites, and the last column is how far it moves when recalculated in that search's lowest state
element  U used (eV)  from             change (eV)
Pd       4.29         linear response  no usable value

Occupation-matrix control in r²SCAN+U, polymorph S5, Pd with 6 electrons: 9 of 9 starts converged, and the lowest 9 end within 1 meV an ion of each other
above lowest (eV an ion)  gap (eV)  moments (μB)
0.0000                    1.83      Pd |m| 0.00 to 0.00

Our DFT code, U-ramping in r²SCAN+U, polymorph S5 (some columns)
ramp step   1: up U = 0.0000 eV  F+E_penalty+E_count = -85532.14999490 eV  (n_scf = 22, accepted)
ramp step   2: up U = 0.2500 eV  F+E_penalty+E_count = -85531.50666632 eV  (n_scf = 10, accepted)
ramp step   3: up U = 0.5000 eV  F+E_penalty+E_count = -85530.86689429 eV  (n_scf = 10, accepted)
ramp step   4: up U = 1.0000 eV  F+E_penalty+E_count = -85529.59753057 eV  (n_scf = 11, accepted)
ramp step   5: up U = 1.5000 eV  F+E_penalty+E_count = -85528.34098526 eV  (n_scf = 11, accepted)
ramp step   6: up U = 2.2500 eV  F+E_penalty+E_count = -85526.47840258 eV  (n_scf = 11, accepted)
ramp step   7: up U = 3.0000 eV  F+E_penalty+E_count = -85524.64030762 eV  (n_scf = 11, accepted)
ramp step   8: up U = 3.7500 eV  F+E_penalty+E_count = -85522.82452384 eV  (n_scf = 11, accepted)
ramp step   9: up U = 4.2900 eV  F+E_penalty+E_count = -85521.52989957 eV  (n_scf = 11, accepted)

The routes to the ground state at that U, polymorph S5. Each is named for its start, which the run is free to leave. The fillings tried have the nominal charge's count of electrons, or one within an electron of it. Where none of them beat the state that the search began with, an element's lowest filling is that state's
route                          E (eV)       gap (eV)  moments (μB)
lowest of all                  -85521.5299  1.827     Pd -0.00,+0.00,+0.00,-0.00,-0.00,+0.00,+0.00,-0.00
each element's lowest filling  -85521.5299  1.826     Pd +0.00,-0.00,-0.00,+0.00,+0.00,-0.00,-0.00,+0.00
Our code's search              -85521.5299  1.826     Pd +0.00,+0.00,+0.00,+0.00,+0.00,+0.00,+0.00,+0.00
U-ramping                      -85521.5299  1.827     Pd -0.00,+0.00,+0.00,-0.00,-0.00,+0.00,+0.00,-0.00

Starting structure, polymorph S6, as r²SCAN+rVV10 relaxed it
atoms  volume (Å³ an atom)
18     24.461

Our DFT code, linear response in r²SCAN+U, polymorph S6, in a first state, with U in = Pd 4.0 eV, cell repeated 2×1×1
Crystal: 36 atoms, lattice volume = 880.580 Å³
Pd (atom 14 and its equivalents): n₀ = 8.9792, χ₀ = -0.1529 eV⁻¹, χ = -0.0944 eV⁻¹, U = 4.052 eV
Pd (atom 15 and its equivalents): n₀ = 9.0428, χ₀ = -0.1706 eV⁻¹, χ = -0.0954 eV⁻¹, U = 4.624 eV
Pd (atom 17 and its equivalents): n₀ = 8.9690, χ₀ = -0.1539 eV⁻¹, χ = -0.0950 eV⁻¹, U = 4.023 eV

U by element, polymorph S6. The U used comes from the state before the last search, as the mean over that element's sites, and the last column is how far it moves when recalculated in that search's lowest state
element  U used (eV)  from             change (eV)
Pd       4.33         linear response  no usable value

Occupation-matrix control in r²SCAN+U, polymorph S6, Pd with 6 electrons: 9 of 9 starts converged, and the lowest 9 end within 1 meV an ion of each other
above lowest (eV an ion)  gap (eV)  moments (μB)
0.0000                    2.12      Pd |m| 0.00 to 0.00

Our DFT code, U-ramping in r²SCAN+U, polymorph S6 (some columns)
ramp step   1: up U = 0.0000 eV  F+E_penalty+E_count = -42766.10425853 eV  (n_scf = 22, accepted)
ramp step   2: up U = 0.2500 eV  F+E_penalty+E_count = -42765.78250225 eV  (n_scf = 10, accepted)
ramp step   3: up U = 0.5000 eV  F+E_penalty+E_count = -42765.46262307 eV  (n_scf = 10, accepted)
ramp step   4: up U = 1.0000 eV  F+E_penalty+E_count = -42764.82820774 eV  (n_scf = 11, accepted)
ramp step   5: up U = 1.5000 eV  F+E_penalty+E_count = -42764.20047656 eV  (n_scf = 11, accepted)
ramp step   6: up U = 2.2500 eV  F+E_penalty+E_count = -42763.27038131 eV  (n_scf = 11, accepted)
ramp step   7: up U = 3.0000 eV  F+E_penalty+E_count = -42762.35285477 eV  (n_scf = 11, accepted)
ramp step   8: up U = 3.7500 eV  F+E_penalty+E_count = -42761.44669849 eV  (n_scf = 11, accepted)
ramp step   9: up U = 4.3300 eV  F+E_penalty+E_count = -42760.75307928 eV  (n_scf = 10, accepted)

The routes to the ground state at that U, polymorph S6. Each is named for its start, which the run is free to leave. The fillings tried have the nominal charge's count of electrons, or one within an electron of it. Where none of them beat the state that the search began with, an element's lowest filling is that state's
route                          E (eV)        gap (eV)  moments (μB)
lowest of all                  -42760.75308  2.116     Pd +0.00,+0.00,+0.00,+0.00
each element's lowest filling  -42760.75308  2.116     Pd +0.00,+0.00,+0.00,+0.00
Our code's search              -42760.75308  2.116     Pd +0.00,+0.00,+0.00,+0.00
U-ramping                      -42760.75308  2.116     Pd -0.00,+0.00,+0.00,-0.00

Starting structure, polymorph S7, as r²SCAN+rVV10 relaxed it
atoms  volume (Å³ an atom)
36     24.121

Our DFT code, linear response in r²SCAN+U, polymorph S7, in a first state, with U in = Pd 4.0 eV, cell repeated 2×1×1
Crystal: 72 atoms, lattice volume = 1736.743 Å³
Pd (atom 28 and its equivalents): n₀ = 8.9700, χ₀ = -0.1579 eV⁻¹, χ = -0.0965 eV⁻¹, U = 4.031 eV
Pd (atom 29 and its equivalents): n₀ = 9.0328, χ₀ = -0.1739 eV⁻¹, χ = -0.0963 eV⁻¹, U = 4.638 eV
Pd (atom 30 and its equivalents): n₀ = 9.0329, χ₀ = -0.1739 eV⁻¹, χ = -0.0963 eV⁻¹, U = 4.639 eV
Pd (atom 31 and its equivalents): n₀ = 8.9805, χ₀ = -0.1539 eV⁻¹, χ = -0.0948 eV⁻¹, U = 4.049 eV
Pd (atom 32 and its equivalents): n₀ = 8.9805, χ₀ = -0.1539 eV⁻¹, χ = -0.0948 eV⁻¹, U = 4.049 eV
Pd (atom 33 and its equivalents): n₀ = 9.0328, χ₀ = -0.1739 eV⁻¹, χ = -0.0963 eV⁻¹, U = 4.638 eV
Pd (atom 34 and its equivalents): n₀ = 9.0329, χ₀ = -0.1739 eV⁻¹, χ = -0.0963 eV⁻¹, U = 4.639 eV
Pd (atom 35 and its equivalents): n₀ = 8.9700, χ₀ = -0.1579 eV⁻¹, χ = -0.0965 eV⁻¹, U = 4.031 eV

Our DFT code, linear response in r²SCAN+U, polymorph S7, in the lowest state of the search below, with U in = Pd 4.34 eV, cell repeated 2×1×1
Crystal: 72 atoms, lattice volume = 1736.743 Å³
Pd (atom 28 and its equivalents): n₀ = 8.9717, χ₀ = -0.1567 eV⁻¹, χ = -0.0958 eV⁻¹, U = 4.059 eV
Pd (atom 29 and its equivalents): n₀ = 9.0385, χ₀ = -0.1717 eV⁻¹, χ = -0.0955 eV⁻¹, U = 4.647 eV
Pd (atom 30 and its equivalents): n₀ = 9.0385, χ₀ = -0.1717 eV⁻¹, χ = -0.0955 eV⁻¹, U = 4.648 eV
Pd (atom 31 and its equivalents): n₀ = 8.9826, χ₀ = -0.1532 eV⁻¹, χ = -0.0944 eV⁻¹, U = 4.062 eV
Pd (atom 32 and its equivalents): n₀ = 8.9826, χ₀ = -0.1532 eV⁻¹, χ = -0.0944 eV⁻¹, U = 4.062 eV
Pd (atom 33 and its equivalents): n₀ = 9.0384, χ₀ = -0.1718 eV⁻¹, χ = -0.0955 eV⁻¹, U = 4.647 eV
Pd (atom 34 and its equivalents): n₀ = 9.0385, χ₀ = -0.1717 eV⁻¹, χ = -0.0955 eV⁻¹, U = 4.648 eV
Pd (atom 35 and its equivalents): n₀ = 8.9717, χ₀ = -0.1567 eV⁻¹, χ = -0.0958 eV⁻¹, U = 4.059 eV

U by element, polymorph S7. The U used comes from the state before the last search, as the mean over that element's sites, and the last column is how far it moves when recalculated in that search's lowest state
element  U used (eV)  from             change (eV)
Pd       4.34         linear response  0.01

Occupation-matrix control in r²SCAN+U, polymorph S7, Pd with 6 electrons: 9 of 9 starts converged (the shell has 5 high-spin fillings), and the lowest 9 are listed
start                         above lowest (eV an ion)  gap (eV)  moments (μB)
↑ z2 xz yz x2-y2 xy, ↓ xy     0.0000                    1.93      Pd |m| 0.00 to 0.00
↑ z2 xz yz x2-y2 xy, ↓ z2     0.0000                    1.93      Pd |m| 0.00 to 0.00
↑ z2 xz yz xy, ↓ xz yz        0.0000                    1.93      Pd |m| 0.00 to 0.00
↑ z2 xz yz xy, ↓ xz xy        0.0000                    1.93      Pd |m| 0.00 to 0.00
↑ xz yz xy, ↓ xz yz xy        0.0000                    1.93      Pd |m| 0.00 to 0.00
↑ z2 xz yz, ↓ z2 xz yz        0.0000                    1.93      Pd |m| 0.00 to 0.00
↑ z2 xz yz x2-y2 xy, ↓ yz     0.1525                    0.43      Pd |m| 0.00 to 1.23
↑ z2 xz yz x2-y2 xy, ↓ xz     0.3038                    0.41      Pd |m| 0.00 to 1.23
↑ z2 xz yz x2-y2 xy, ↓ x2-y2  0.3038                    0.41      Pd |m| 0.00 to 1.23

Our DFT code, U-ramping in r²SCAN+U, polymorph S7 (some columns)
ramp step   1: up U = 0.0000 eV  F+E_penalty+E_count = -85532.22793011 eV  (n_scf = 22, accepted)
ramp step   2: up U = 0.2500 eV  F+E_penalty+E_count = -85531.57482336 eV  (n_scf = 11, accepted)
ramp step   3: up U = 0.5000 eV  F+E_penalty+E_count = -85530.92584902 eV  (n_scf = 11, accepted)
ramp step   4: up U = 1.0000 eV  F+E_penalty+E_count = -85529.63964951 eV  (n_scf = 11, accepted)
ramp step   5: up U = 1.5000 eV  F+E_penalty+E_count = -85528.36812695 eV  (n_scf = 11, accepted)
ramp step   6: up U = 2.2500 eV  F+E_penalty+E_count = -85526.48604513 eV  (n_scf = 11, accepted)
ramp step   7: up U = 3.0000 eV  F+E_penalty+E_count = -85524.63143321 eV  (n_scf = 11, accepted)
ramp step   8: up U = 3.7500 eV  F+E_penalty+E_count = -85522.80159352 eV  (n_scf = 11, accepted)
ramp step   9: up U = 4.3400 eV  F+E_penalty+E_count = -85521.37800898 eV  (n_scf = 11, accepted)

The routes to the ground state at that U, polymorph S7. Each is named for its start, which the run is free to leave. The fillings tried have the nominal charge's count of electrons, or one within an electron of it. Where none of them beat the state that the search began with, an element's lowest filling is that state's
route                          E (eV)        gap (eV)  moments (μB)
lowest of all                  -85521.37801  1.926     Pd -0.00,+0.00,-0.00,+0.00,-0.00,+0.00,+0.00,-0.00
each element's lowest filling  -85521.378    1.926     Pd +0.00,-0.00,-0.00,+0.00,+0.00,-0.00,-0.00,+0.00
Our code's search              -85521.37801  1.926     Pd +0.00,+0.00,+0.00,+0.00,+0.00,+0.00,+0.00,+0.00
U-ramping                      -85521.37801  1.926     Pd -0.00,+0.00,-0.00,+0.00,-0.00,+0.00,+0.00,-0.00

Unlike fillings after relaxation of the cell and atoms in r²SCAN+U+D4, polymorph S7
state      atoms  volume (Å³ an atom)  space group  E (eV)        gap (eV)  moments (μB)
filling 1  36     24.734               P-1          -85525.03678  1.898     Pd +0.00,+0.00,+0.00,+0.00,+0.00,+0.00,+0.00,+0.00
filling 2  36     24.726               P-1          -85524.6445   1.198     Pd +1.29,+0.01,+0.01,+0.00,-0.01,-0.00,-0.00,+0.00

The same in HSE06+D4, polymorph S7
state      E (eV)        gap (eV)  moments (μB)
filling 1  -85359.21228  2.598     Pd +0.00,+0.00,+0.00,+0.00,+0.00,+0.00,+0.00,+0.00
filling 2  -85358.48606  1.653     Pd +1.28,+0.01,+0.01,+0.00,+0.00,-0.00,-0.00,+0.00

The lowest order after its own relaxation in r²SCAN+U+D4, polymorph S7
state         atoms  volume (Å³ an atom)  space group  E (eV)        gap (eV)  moments (μB)
lowest order  36     24.734               P-1          -85525.03678  1.898     Pd +0.00,+0.00,+0.00,+0.00,+0.00,+0.00,+0.00,+0.00

Our DFT code, high-frequency dielectric tensor by linear response in HSE06, polymorph S7, and the hybrid's share of exact exchange
  4.033    0.213   -0.138
  0.213    4.261    0.006
 -0.138    0.006    3.235
3 / trace = 3 / 11.528 = 0.26
Our DFT code warned that the k-mesh looks too coarse for this response.

On the structure relaxed in r2SCAN+EpsX+D4, polymorph S7 (36 atoms, P-1, 24.723 Å³ an atom). The gaps are between the points of a coarse k-mesh, and so are upper limits
method and order              E (eV)        gap (eV)  net moment (μB)  moments (μB)
r2SCAN+EpsX+D4, lowest order  -85522.83431  3.775     0.0              Pd +0.00,+0.00,+0.00,+0.00,+0.00,+0.00,+0.00,+0.00
HSE06+D4, lowest order        -85359.32407  2.726     0.0              Pd +0.00,+0.00,+0.00,+0.00,+0.00,+0.00,+0.00,+0.00

Starting structure, polymorph S8, as r²SCAN+rVV10 relaxed it
atoms  volume (Å³ an atom)
18     24.217

Our DFT code, linear response in r²SCAN+U, polymorph S8, in a first state, with U in = Pd 4.0 eV, cell repeated 1×1×1
Crystal: 18 atoms, lattice volume = 435.906 Å³
Pd (atom 14 and its equivalents): n₀ = 8.9487, χ₀ = -0.1530 eV⁻¹, χ = -0.0956 eV⁻¹, U = 3.923 eV
Pd (atom 15 and its equivalents): n₀ = 9.0382, χ₀ = -0.1684 eV⁻¹, χ = -0.0948 eV⁻¹, U = 4.615 eV
Pd (atom 17 and its equivalents): n₀ = 8.9702, χ₀ = -0.1523 eV⁻¹, χ = -0.0946 eV⁻¹, U = 4.007 eV

U by element, polymorph S8. The U used comes from the state before the last search, as the mean over that element's sites, and the last column is how far it moves when recalculated in that search's lowest state
element  U used (eV)  from             change (eV)
Pd       4.29         linear response  no usable value

Occupation-matrix control in r²SCAN+U, polymorph S8, Pd with 6 electrons: 9 of 9 starts converged (the shell has 5 high-spin fillings), and the lowest 9 are listed
start                         above lowest (eV an ion)  gap (eV)  moments (μB)
↑ z2 xz yz x2-y2 xy, ↓ xz     0.0000                    1.87      Pd |m| 0.00 to 0.00
↑ z2 xz yz x2-y2 xy, ↓ xy     0.0000                    1.87      Pd |m| 0.00 to 0.00
↑ z2 xz yz x2-y2 xy, ↓ z2     0.0000                    1.87      Pd |m| 0.00 to 0.00
↑ z2 xz yz x2-y2 xy, ↓ x2-y2  0.0000                    1.87      Pd |m| 0.00 to 0.00
↑ z2 xz yz xy, ↓ xz yz        0.0000                    1.87      Pd |m| 0.00 to 0.00
↑ z2 xz yz xy, ↓ yz xy        0.0000                    1.87      Pd |m| 0.00 to 0.00
↑ xz yz xy, ↓ xz yz xy        0.0000                    1.86      Pd |m| 0.00 to 0.00
↑ z2 xz yz, ↓ z2 xz yz        0.0000                    1.87      Pd |m| 0.00 to 0.00
↑ z2 xz yz x2-y2 xy, ↓ yz     0.3171                    0.47      Pd |m| 0.00 to 1.27

Our DFT code, U-ramping in r²SCAN+U, polymorph S8 (some columns)
ramp step   1: up U = 0.0000 eV  F+E_penalty+E_count = -42766.09879392 eV  (n_scf = 23, accepted)
ramp step   2: up U = 0.2500 eV  F+E_penalty+E_count = -42765.77858775 eV  (n_scf = 10, accepted)
ramp step   3: up U = 0.5000 eV  F+E_penalty+E_count = -42765.46011778 eV  (n_scf = 10, accepted)
ramp step   4: up U = 1.0000 eV  F+E_penalty+E_count = -42764.82814576 eV  (n_scf = 11, accepted)
ramp step   5: up U = 1.5000 eV  F+E_penalty+E_count = -42764.20242702 eV  (n_scf = 10, accepted)
ramp step   6: up U = 2.2500 eV  F+E_penalty+E_count = -42763.27469363 eV  (n_scf = 11, accepted)
ramp step   7: up U = 3.0000 eV  F+E_penalty+E_count = -42762.35890279 eV  (n_scf = 11, accepted)
ramp step   8: up U = 3.7500 eV  F+E_penalty+E_count = -42761.45399381 eV  (n_scf = 10, accepted)
ramp step   9: up U = 4.2900 eV  F+E_penalty+E_count = -42760.80867387 eV  (n_scf = 10, accepted)

The routes to the ground state at that U, polymorph S8. Each is named for its start, which the run is free to leave. The fillings tried have the nominal charge's count of electrons, or one within an electron of it. Where none of them beat the state that the search began with, an element's lowest filling is that state's
route                          E (eV)        gap (eV)  moments (μB)
lowest of all                  -42760.80867  1.866     Pd -0.00,+0.00,+0.00,-0.00
each element's lowest filling  -42760.80867  1.866     Pd +0.00,+0.00,+0.00,+0.00
Our code's search              -42760.80867  1.866     Pd +0.00,+0.00,+0.00,+0.00
U-ramping                      -42760.80867  1.866     Pd -0.00,+0.00,+0.00,-0.00
